# Thermal conductivity of the lattice: RbVPo3, polymorph S11

The DFT runs are in VASP (r²SCAN+rVV10).

The nominal charges in RbVPo3 are Rb +1, V +5 and Po -2.

Thermal conductivity of the lattice of polymorph S11, from three-phonon and isotope scattering in PET-MAD (phono3py, relaxation times, with the terms between branches)
| T (K) | Mean over directions (W/(m K)) | Share from coherence between branches |
| --- | --- | --- |
| 100 | 0.341 | 38% |
| 200 | 0.254 | 56% |
| 300 | 0.216 | 65% |
| 600 | 0.170 | 77% |
| 900 | 0.151 | 83% |

At 300 K, in W/(m K)
| Mean | Error bar | Along a | Along b | Along c | Mean with 30 nm grains |
| --- | --- | --- | --- | --- | --- |
| 0.22 | ±0.05 | 0.0920 | 0.184 | 0.231 | 0.208 |

Sources of the error bar of S11, added in quadrature
| Source | Arithmetic | Change (W/(m K)) |
| --- | --- | --- |
| Mesh, carried on to an endless one | (0.216 − 0.212)/(∛(324/140) − 1) | 0.012 |
| Range of the constants | 0.244 − 0.212 | 0.032 |
| The potential against DFT, in the particle part | 0.076 × (0.90²/0.85^3.5 − 1) | 0.033 |
| The potential against DFT, in the coherence | 0.140 × (1/√0.85 − 1) | 0.012 |

Diffusivity κ/C and effusivity √(κC) of S11, from the mean conductivity and the harmonic heat capacity
| T (K) | κ (W/(m K)) | C (MJ/(m³ K)) | Diffusivity (mm²/s) | Effusivity (W √s/(m² K)) |
| --- | --- | --- | --- | --- |
| 100 | 0.341 | 0.923 | 0.370 | 560 |
| 300 | 0.216 | 1.06 | 0.204 | 480 |
| 600 | 0.170 | 1.07 | 0.158 | 430 |

The modes of S11 at 300 K, with medians weighted by the heat carried as particles
| Median frequency (THz) | Speed (km/s) | Lifetime (ps) | Mean free path (nm) |
| --- | --- | --- | --- |
| 0.7 | 1.28 | 1.3 | 0.96 |

Anharmonicity of S11
| T (K) | Width ÷ frequency, capped at 100%, mean by heat capacity | Heat capacity in overdamped modes | Anharmonic share of the rms force |
| --- | --- | --- | --- |
| 100 | 4.9% | 0.0% | 20% |
| 300 | 13.9% | 0.0% | 31% |
| 600 | 27.5% | 1.0% | 47% |

The potential's forces over r²SCAN+rVV10's, in a shaken cell of S11
| Part | Ratio | Rms miss |
| --- | --- | --- |
| Harmonic | 0.85 | 24% |
| Anharmonic | 0.90 | 26% |

Limits and warnings
The bar is the mean's alone, and covers the mesh and the range of the third-order constants, and the potential's difference from DFT. It doesn't cover the harmonic supercell's size, four-phonon scattering, the shift of frequencies with temperature or defects, which may matter more. The values along a, b and c understate the anisotropy: on the same mesh the principal values of S11 at 300 K are 0.0902, 0.116 and 0.442 W/(m K).
In S11 the modes' widths at 300 K average 14% of their frequencies, counting none as over 100%, and modes wider than their frequency hold 0.0% of the heat capacity. The theory takes the widths to be small, so the value is far rougher than its bar.
For these phonons DFT's structure of S11 was relaxed afresh in PET-MAD, which changed it by 5.0% in volume and up to 0.67 Å in an atom's place. The phonons are those of the result, which can differ from the search's structure too.
With the force constants interpolated between the supercell's own wave vectors, S11 has imaginary modes down to 0.02i THz, which are left out of any sum that meets them. They may be artefacts of that interpolation.
In S11 47% of the rms force at 600 K isn't harmonic, so its values at that temperature and above are rough.
For Rb in S11 40% of the rms force isn't harmonic at 300 K, so that element's motion is rough from there.
No separate long-range electric term is added to the phonons, so the splitting of longitudinal from transverse optical modes is missing at Γ and rough near it.
The values are for a perfect crystal, and assume that the phase survives at each temperature.

Potential
The potential here is PET-MAD (pet-mad-s v1.6.0), an open one that learned r²SCAN and covers these elements. It has no spin–orbit coupling, and no bar covers that. Po is given a mass of 208.98, and the heat and damage of radioactive decay are left out.

Wall time and hardware
The test of anharmonicity, the third-order constants and phono3py's three runs, in PET-MAD, for S11 (20 atoms in the cell): 971 s on 60 CPU cores, of which the potential used 32.
Three self-consistent points with forces in r²SCAN+rVV10 (VASP, without symmetry), for S11 (20 atoms in the cell): 53 min on 16 CPU cores.


Relaxed in PET-MAD, S11 has the same structure as S9, with no atom over 0.01 Å from its counterpart. So these values are that one
  structure's, and can't tell those polymorphs apart.

The terms between branches here have Lorentzian lines, which overstate the pairs of modes that lie far apart in frequency. A rough
  test took the modes as damped oscillators instead, with 16 wave vectors, a small supercell and the widths found before. At 300 K
  it lowers the mean conductivity of S11 by 6%, or 12% in the worst direction. So the values with Lorentzians are probably too
  high by about that much, which their bars don't cover.

The mesh misses the longest sound waves, which its part of the bar doesn't cover. In other structures that left the conductivity
  too low as a rule, most of all when cold.